# A search for surface states for S634: Li2Cr2AsBr5

Its self-consistent runs, the preliminary ones and those for corrections included. Energies and band edges depend on the cutoff and k-points, and different programs and functionals share no zero. A gap that is reported also takes in k-points off these meshes
| Program | Functional | Cutoff (eV) | Cell | Å³/atom | k-points | Energy (eV) | Band edges on its mesh (eV) | Pressure (GPa) | Largest force (eV/Å) |
| --- | --- | --- | --- | --- | --- | --- | --- | --- | --- |
| Our DFT code | r2scan+rvv10 (spin) | 500 | Li4Cr4As2Br10 | 23.410 | 13 | −52011.86715 | 4.7953 5.9240 | −0.042 | 0.0169 |
| Our DFT code | r2scan+rvv10 (spin) | 500 | Li4Cr4As2Br10 | 23.410 | 43 | −52011.86777 | 4.8113 5.9111 | −0.042 | 0.0168 |
| Our DFT code | r2scan+rvv10 (spin) | 500 | Li4Cr4As2Br10 | 23.410 | 43 | −52011.86777 | 4.8113 5.9111 |  |  |
| Our DFT code | r2scan+rvv10 (spin) | 500 | Li12Br30Cr12As6 | 34.641 | 7 | −156032.87676 |  | −0.101 | 0.9673 |
| Our DFT code | r2scan+rvv10 (spin) | 500 | Li4Cr4As2Br10 | 23.410 | 19 | −52011.86763 | 4.8080 5.9213 | −0.042 | 0.0167 |
| Our DFT code | r2scan+rvv10 (spin) | 500 | Li12Br30Cr12As6 | 34.641 | 32 | −156032.89747 |  | −0.100 | 0.9667 |
| Our DFT code | r2scan+rvv10 (spin) | 500 | Li4Cr4As2Br10 | 23.410 | 253 | −52011.86779 |  | −0.042 | 0.0168 |
| Our DFT code | r2scan+rvv10 (spin) | 500 | Br30Li12Cr12As6 | 36.887 | 6 | −156033.08431 |  | −0.131 | 0.6353 |
| Our DFT code | r2scan+rvv10 (spin) | 500 | Li4Cr4As2Br10 | 23.410 | 20 | −52011.86751 | 4.8110 5.9149 | −0.042 | 0.0166 |
| Our DFT code | r2scan+rvv10 (spin) | 500 | Br30Li12Cr12As6 | 36.887 | 28 | −156033.09974 |  | −0.129 | 0.6343 |
| Our DFT code | r2scan+rvv10 (spin) | 500 | Li4Cr4As2Br10 | 23.410 | 244 | −52011.86779 |  | −0.042 | 0.0168 |
| Our DFT code | r2scan+rvv10 (spin) | 500 | Br30Cr12Li12As6 | 39.141 | 6 | −156032.65002 | 1.1747 1.6773 | −0.187 | 0.7436 |
| Our DFT code | r2scan+rvv10 (spin) | 500 | Li4Cr4As2Br10 | 23.410 | 20 | −52011.86734 | 4.8109 5.9206 | −0.042 | 0.0168 |
| Our DFT code | r2scan+rvv10 (spin) | 500 | Br30Li12Cr12As6 | 44.459 | 6 | −156030.99774 |  | −0.190 | 0.8911 |
| Our DFT code | r2scan+rvv10 (spin) | 500 | Li4Cr4As2Br10 | 23.410 | 22 | −52011.86775 | 4.8109 5.9220 | −0.042 | 0.0167 |
| Our DFT code | r2scan+rvv10 (spin) | 500 | Br30Li12Cr12As6 | 44.459 | 19 | −156031.01818 |  | −0.189 | 0.8911 |
| Our DFT code | r2scan+rvv10 (spin) | 500 | Li4Cr4As2Br10 | 23.410 | 235 | −52011.86779 |  | −0.042 | 0.0168 |
| Our DFT code | r2scan+rvv10 (spin) | 500 | Li12Br30Cr12As6 | 41.285 | 4 | −156029.76100 |  | −0.352 | 1.6790 |
| Our DFT code | r2scan+rvv10 (spin) | 500 | Li4Cr4As2Br10 | 23.410 | 14 | −52011.86733 | 4.8111 5.9214 | −0.042 | 0.0166 |
| Our DFT code | r2scan+rvv10 (spin) | 500 | Li12Br30Cr12As6 | 41.285 | 22 | −156029.77922 |  | −0.351 | 1.6820 |
| Our DFT code | r2scan+rvv10 (spin) | 500 | Li4Cr4As2Br10 | 23.410 | 232 | −52011.86779 |  | −0.042 | 0.0168 |
| Our DFT code | r2scan+rvv10 (spin) | 500 | Cr12Li12Br30As6 | 41.943 | 4 | −156027.16310 |  | −0.342 | 1.7200 |
| Our DFT code | r2scan+rvv10 (spin) | 500 | Li4Cr4As2Br10 | 23.410 | 16 | −52011.86743 | 4.8100 5.9213 | −0.042 | 0.0167 |
| Our DFT code | r2scan+rvv10 (spin) | 500 | Cr12Li12Br30As6 | 41.943 | 22 | −156027.15257 |  | −0.335 | 1.6031 |
| Our DFT code | r2scan+rvv10 (spin) | 500 | Cr8Li8Br20As4 | 51.209 | 4 | −104019.61180 |  | 0.007 | 0.6647 |
| Our DFT code | r2scan+rvv10 (spin) | 500 | Cr8Li8Br20As4 | 51.209 | 7 | −104019.61205 |  | 0.007 | 0.6645 |
| Our DFT code | r2scan+rvv10 (spin) | 500 | Li4Cr4As2Br10 | 23.410 | 38 | −52011.86779 | 4.8109 5.9148 | −0.042 | 0.0168 |
| Our DFT code | r2scan+rvv10 (spin) | 500 | Cr12Li12Br30As6 | 41.943 | 5 | −156031.60553 |  | −0.037 | 0.2799 |
| Our DFT code | r2scan+rvv10 (spin) | 500 | Cr12Li12Br30As6 | 41.943 | 7 | −156031.60569 |  | −0.037 | 0.2799 |
| Our DFT code | r2scan+rvv10 (spin) | 500 | Li4Cr4As2Br10 | 23.410 | 10 | −52011.86678 | 4.8036 5.9241 | −0.041 | 0.0168 |
